# A molecule's splitting by DFT for F1-1: Sr3Y13Al4

Its self-consistent runs, the preliminary ones and those for corrections included. Energies and band edges depend on the cutoff and k-points, and different programs and functionals share no zero. A gap that is reported also takes in k-points off these meshes
| Program | Functional | Cutoff (eV) | Cell | Å³/atom | k-points | Energy (eV) | Band edges on its mesh (eV) | Pressure (GPa) | Largest force (eV/Å) |
| --- | --- | --- | --- | --- | --- | --- | --- | --- | --- |
| Our DFT code | r2scan | 500 | Sr3Y13Al4 | 31.750 | 9 | −63006.19259 |  | 0.423 | 0.0670 |
| Our DFT code | r2scan | 500 | Sr3Y13Al4 | 32.100 | 22 | −63006.25123 |  | 0.000 | 0.0013 |
| Our DFT code | r2scan | 500 | Sr3Y13Al4 | 32.100 | 48 | −63006.25823 |  | −0.005 | 0.0143 |
| Our DFT code | r2scan | 500 | Sr6Y26Al8 | 50.559 | 12 | −126009.74264 |  | −0.147 | 0.5508 |
| Our DFT code | r2scan | 500 | O1H2 | 650.000 | 1 | −600.36901 | −7.5530 −0.3188 | −0.000 | 0.0027 |
| Our DFT code | r2scan | 500 | Sr12Y52Al16O1H2 | 48.732 | 6 | −252620.46589 |  | −0.109 | 0.5632 |
| Our DFT code | r2scan | 500 | Sr12Y52Al16 | 50.559 | 6 | −252019.37253 |  | −0.166 | 0.5627 |
| Our DFT code | r2scan | 500 | Sr12Y52Al16O1H2 | 48.732 | 6 | −252620.24596 |  | −0.076 | 0.5679 |
| Our DFT code | r2scan | 500 | Sr12Y52Al16O1H2 | 48.732 | 6 | −252620.20512 |  | −0.177 | 0.8020 |
| Our DFT code | r2scan | 500 | Sr12Y52Al16O1H2 | 48.732 | 6 | −252620.17047 |  | −0.124 | 0.5636 |
| Our DFT code | r2scan | 500 | Sr12Y52Al16O1H2 | 48.732 | 6 | −252620.14663 |  | −0.141 | 0.5634 |
| Our DFT code | r2scan | 500 | Sr12Y52Al16O1H2 | 48.732 | 6 | −252620.54113 |  | −0.136 | 0.5628 |
| Our DFT code | r2scan | 500 | Sr12Y52Al16O1H2 | 48.732 | 6 | −252620.52417 |  | −0.132 | 0.5628 |
| Our DFT code | r2scan | 500 | Sr12Y52Al16O1H2 | 48.732 | 6 | −252620.53990 |  | −0.144 | 0.5626 |
| Our DFT code | r2scan | 500 | Sr12Y52Al16O1H2 | 48.732 | 6 | −252620.54783 |  | −0.151 | 0.5625 |
| Our DFT code | r2scan | 500 | Sr12Y52Al16O1H2 | 48.732 | 6 | −252620.63297 |  | −0.160 | 1.0457 |
| Our DFT code | r2scan | 500 | Sr12Y52Al16O1H2 | 48.732 | 6 | −252619.82799 |  | −0.172 | 0.5737 |
| Our DFT code | r2scan | 500 | Sr12Y52Al16O1H2 | 48.732 | 6 | −252619.86669 |  | −0.182 | 0.6265 |
| Our DFT code | r2scan | 500 | Sr12Y52Al16O1H2 | 48.732 | 6 | −252619.92997 |  | −0.185 | 0.5634 |
| Our DFT code | r2scan | 500 | Sr12Y52Al16O1H2 | 48.732 | 6 | −252620.05080 |  | −0.201 | 0.5630 |
| Our DFT code | r2scan | 500 | Sr12Y52Al16O1H2 | 48.732 | 6 | −252620.24179 |  | −0.214 | 0.5629 |
| Our DFT code | r2scan | 500 | Sr12Y52Al16O1H2 | 48.732 | 6 | −252620.39493 |  | −0.214 | 0.5791 |
| Our DFT code | r2scan | 500 | Sr12Y52Al16O1H2 | 48.732 | 6 | −252620.48078 |  | −0.177 | 0.5630 |
| Our DFT code | r2scan | 500 | Sr12Y52Al16O1H2 | 48.732 | 6 | −252620.45063 |  | −0.135 | 0.5632 |
| Our DFT code | r2scan | 500 | Sr12Y52Al16O1H2 | 48.732 | 6 | −252620.46030 |  | −0.137 | 0.5633 |
| Our DFT code | r2scan | 500 | Sr12Y52Al16O1H2 | 48.732 | 6 | −252620.48306 |  | −0.134 | 0.5632 |
| Our DFT code | r2scan | 500 | Sr12Y52Al16O1H2 | 48.732 | 6 | −252620.54222 |  | −0.136 | 0.5631 |
| Our DFT code | r2scan | 500 | Sr12Y52Al16O1H2 | 48.732 | 6 | −252620.61135 |  | −0.139 | 0.5630 |
| Our DFT code | r2scan | 500 | Sr12Y52Al16O1H2 | 48.732 | 6 | −252620.63913 |  | −0.133 | 0.5629 |
| Our DFT code | r2scan | 500 | Sr12Y52Al16O1H2 | 48.732 | 6 | −252620.61597 |  | −0.122 | 0.5629 |
| Our DFT code | r2scan | 500 | Sr12Y52Al16O1H2 | 48.732 | 6 | −252620.61612 |  | −0.122 | 0.5629 |
| Our DFT code | r2scan | 500 | Sr12Y52Al16O1H2 | 48.732 | 6 | −252620.35280 |  | −0.107 | 0.5631 |
| Our DFT code | r2scan | 500 | Sr12Y52Al16O1H2 | 48.732 | 6 | −252620.31884 |  | −0.090 | 0.5633 |
| Our DFT code | r2scan | 500 | Sr12Y52Al16O1H2 | 48.732 | 6 | −252620.45122 |  | −0.136 | 0.5632 |
| Our DFT code | r2scan | 500 | Sr12Y52Al16O1H2 | 48.732 | 6 | −252620.39627 |  | −0.180 | 0.8551 |
| Our DFT code | r2scan | 500 | Sr12Y52Al16O1H2 | 48.732 | 6 | −252620.70468 |  | −0.160 | 0.5624 |
| Our DFT code | r2scan | 500 | Sr12Y52Al16O1H2 | 48.732 | 6 | −252623.27930 |  | −0.207 | 0.7176 |
